# Thermal conductivity of the lattice: Cs3K4Hg9Au2Cl27, polymorph S5

The DFT runs are in VASP (r²SCAN+rVV10).

The nominal charges in Cs3K4Hg9Au2Cl27 are Cs +1, K +1, Hg +2, Au +1 and Cl -1.

Thermal conductivity of the lattice of polymorph S5, from three-phonon and isotope scattering in the learned potential (phono3py, relaxation times, with the terms between branches)
| T (K) | Mean over directions (W/(m K)) | Share from coherence between branches |
| --- | --- | --- |
| 100 | 0.251 | 71% |
| 200 | 0.251 | 85% |
| 300 | 0.250 | 90% |
| 600 | 0.245 | 95% |
| 900 | 0.240 | 96% |

At 300 K, in W/(m K)
| Mean | Error bar | Along a | Along b | Along c | Mean with 30 nm grains |
| --- | --- | --- | --- | --- | --- |
| 0.250 | ±0.016 | 0.288 | 0.247 | 0.206 | 0.247 |

Sources of the error bar of S5, added in quadrature
| Source | Arithmetic | Change (W/(m K)) |
| --- | --- | --- |
| Mesh, carried on to an endless one | (0.250 − 0.245)/(∛(108/48) − 1) | 0.016 |
| Range of the constants | 0.246 − 0.245 | 0.001 |
| The potential against DFT, in the particle part | 0.025 × (1.02²/1.01^3.5 − 1) | 0.000 |
| The potential against DFT, in the coherence | 0.225 × (1/√1.01 − 1) | −0.001 |

Diffusivity κ/C and effusivity √(κC) of S5, from the mean conductivity and the harmonic heat capacity
| T (K) | κ (W/(m K)) | C (MJ/(m³ K)) | Diffusivity (mm²/s) | Effusivity (W √s/(m² K)) |
| --- | --- | --- | --- | --- |
| 100 | 0.251 | 1.08 | 0.232 | 520 |
| 300 | 0.250 | 1.36 | 0.184 | 580 |
| 600 | 0.245 | 1.41 | 0.174 | 590 |

The modes of S5 at 300 K, with medians weighted by the heat carried as particles
| Median frequency (THz) | Speed (km/s) | Lifetime (ps) | Mean free path (nm) |
| --- | --- | --- | --- |
| 0.4 | 0.83 | 2.8 | 2.4 |

Anharmonicity of S5
| T (K) | Width ÷ frequency, capped at 100%, mean by heat capacity | Heat capacity in overdamped modes | Anharmonic share of the rms force |
| --- | --- | --- | --- |
| 100 | 5.1% | 0.0% | 23% |
| 300 | 14.0% | 0.0% | 48% |
| 600 | 27.4% | 0.1% | 81% |

The potential's forces over r²SCAN+rVV10's, in a shaken cell of S5
| Part | Ratio | Rms miss |
| --- | --- | --- |
| Harmonic | 1.01 | 2% |
| Anharmonic | 1.02 | 2% |

Limits and warnings
The bar is the mean's alone, and covers the mesh and the range of the third-order constants, and the potential's difference from DFT. It doesn't cover the harmonic supercell's size, four-phonon scattering, the shift of frequencies with temperature or defects, which may matter more.
In S5 the modes' widths at 300 K average 14% of their frequencies, counting none as over 100%, and modes wider than their frequency hold 0.0% of the heat capacity. The theory takes the widths to be small, so the value is far rougher than its bar.
In S5 48% of the rms force at 300 K isn't harmonic, so its values at that temperature and above are rough.
No separate long-range electric term is added to the phonons, so the splitting of longitudinal from transverse optical modes is missing at Γ and rough near it.
The values are for a perfect crystal, and assume that the phase survives at each temperature.

Wall time and hardware
The test of anharmonicity, the third-order constants and phono3py's three runs, in the learned potential, for S5 (45 atoms in the cell): 1,569 s on one H100 and 20 CPU cores, both shared with up to five other calculations.
Three self-consistent points with forces in r²SCAN+rVV10 (VASP, without symmetry), for S5 (45 atoms in the cell): 22 min on 60 CPU cores.


The terms between branches here have Lorentzian lines, which overstate the pairs of modes that lie far apart in frequency. A rough
  test took the modes as damped oscillators instead, with 16 wave vectors, a small supercell and the widths found before. At 300 K
  it lowers the mean conductivity of S5 by 10%, or 15% in the worst direction. So the values with Lorentzians are probably too
  high by about that much, which their bars don't cover.

These values are the first run's, whose Lorentzian lines overstate the terms between branches. Those of the later run, with no
  mesh and with damped oscillators, replace them.

Further known sources of error: the Lorentzian lines, which overstate the terms between branches.